# Carrier masses: Cr2Se2O7, polymorph S5

The nominal charges in Cr2Se2O7 are Cr +3, Se +4 and O -2.

Band edges (VASP, r²SCAN+U without spin–orbit coupling; interpolated by BoltzTraP2)
| State | Share that it stands for at 300 K | k-points | Valence top (eV) | Conduction bottom (eV) | Gap (eV) | Fit's miss at held-out points (meV) |
| --- | --- | --- | --- | --- | --- | --- |
| S5 | 1.00 | 246 | 4.195 | 6.480 | 2.285 | 0.3 |

Spins
U − J is 2.2 eV on Cr d, as fixed by matching HSE06's moment in this compound. The moments were started parallel, as in the lowest of the calculated orders, and the cell ended with 12.0 μB. That state is kept at every temperature. That parts the two spins' edges by 867 meV for holes and 358 meV for electrons. Once heat disorders the moments both spins would count alike, which can double a band's effective density of states and add up to (k/e) ln 2 to the size of its Seebeck coefficient.

Effective masses at 300 K and a net doping of 10¹⁷ per cm³, in mₑ (BoltzTraP2; the conductivity mass is the harmonic mean of three perpendicular axes; k and [u v w], a lattice direction within 8°, refer to the cell that was run, which may be oblique and unlike the conventional one, and directions in round brackets are Cartesian in its frame; ± is the largest change with a tenth of the k-points left out)
| State | Carriers | Edge at k | Valleys there, with spin | Band's width (eV) | Conductivity mass | Lightest | Heaviest | Density-of-states mass |
| --- | --- | --- | --- | --- | --- | --- | --- | --- |
| S5 | holes | (0, 0, 0) | 1 | 0.23 | 5.45 ± 0.02 | 4.4 along [1 0 1] | 6.8 along (0.90, 0.00, −0.43) | 2.7 |
| S5 | electrons | (0, 0, 0) | 1 | 0.66 | 2.88 ± 0.01 | 1.1 along [1 0 0] | over 30 along [0 0 1] | 3.0 |

The undoped crystal, with the gap for atoms at rest as these bands have it
| State | T (K) | Gap (eV) | N_c (per cm³) | N_v (per cm³) | Carriers of each kind (per cm³) |
| --- | --- | --- | --- | --- | --- |
| S5 | 300 | 2.29 | 1.3×10²⁰ | 1.1×10²⁰ | 7.5 |
| S5 | 600 | 2.29 | 2.8×10²⁰ | 4.1×10²⁰ | 8.5×10¹⁰ |
| S5 | 900 | 2.29 | 4.5×10²⁰ | 8.0×10²⁰ | 2.4×10¹⁴ |

No mobility from the Boltzmann equation
For holes and electrons: Moments that heat has disordered would scatter the carriers and change their bands, which this calculation leaves out.

Wall time and hardware
VASP, r²SCAN+U, the density and the bands at 246 k-points, with their fit; 22 atoms; 3210 s on 16 CPUs (AMD EPYC)
BoltzTraP2, four fits of the bands with their transport sums; 22 atoms; 19 s on 4 CPUs (AMD EPYC)
BoltzTraP2, one fit with the sums for the Hall factor; 22 atoms; 18 s on 16 CPUs (Intel Xeon @ 2.80GHz)
